# A search for the first reaction for F1-79: BaSrV3PbO9

Its self-consistent runs, the preliminary ones and those for corrections included. Energies and band edges depend on the cutoff and k-points, and different programs and functionals share no zero
| Program | Functional | Cutoff (eV) | Cell | Å³/atom | k-points | Energy (eV) | Pressure (GPa) | Largest force (eV/Å) |
| --- | --- | --- | --- | --- | --- | --- | --- | --- |
| VASP | r2scan+rvv10 (spin) | 500 | V6O10 | 10.182 | 12 | −196.06986 |  | 0.2201 |
| VASP | r2scan+rvv10 (spin) | 600 | V6O10 | 10.033 | 21 | −196.24395 | 0.038 | 0.0096 |
| VASP | r2scan+rvv10 | 500 | V6O10 | 10.033 | 31 | −192.45353 |  | 0.8289 |
| VASP | r2scan+rvv10 (spin) | 500 | V6O10 | 10.033 | 31 | −196.14934 |  | 0.0193 |
| VASP | r2scan+rvv10 (spin) | 500 | V6O10 | 10.033 | 31 | −195.53277 |  | 0.4545 |
| VASP | r2scan+rvv10 (spin) | 500 | V6O10 | 10.033 | 31 | −195.33160 |  | 0.2620 |
| VASP | r2scan+rvv10 (spin) | 500 | V6O10 | 10.033 | 31 | −195.69937 |  | 0.7804 |
| VASP | r2scan+rvv10 (spin) | 500 | V12O20 | 10.033 | 31 | −391.61152 |  | 0.6937 |
| VASP | r2scan+rvv10 (spin) | 500 | V6O10 | 10.033 | 39 | −196.15126 |  | 0.0224 |
| VASP | r2scan+rvv10 (spin) | 500 | V12O20 | 10.033 | 18 | −391.33540 |  | 0.1558 |
| VASP | r2scan+rvv10 (spin) | 600 | V12O20 | 10.060 | 10 | −392.02481 | −0.016 | 0.0286 |
| VASP | r2scan+rvv10 (spin) | 600 | V12O20 | 10.060 | 82 | −392.02475 | 0.001 | 0.0291 |
| VASP | r2scan+rvv10 (spin) | 600 | V6O10 | 10.033 | 93 | −196.24256 | 0.086 | 0.0223 |
| VASP | r2scan+rvv10 (spin) | 500 | Ba3V2O8 | 15.917 | 5 | −201.36574 |  | 0.3913 |
| VASP | r2scan+rvv10 | 600 | Ba3V2O8 | 15.649 | 5 | −201.43694 | −0.060 | 0.0127 |
| VASP | r2scan+rvv10 | 600 | Ba3V2O8 | 15.649 | 16 | −201.43717 | −0.049 | 0.0136 |
| VASP | r2scan+rvv10 (spin) | 500 | V2Pb3O8 | 15.225 | 12 | −271.84943 |  | 0.3354 |
| VASP | r2scan+rvv10 | 600 | V2Pb3O8 | 14.786 | 8 | −271.92970 | −0.034 | 0.0064 |
| VASP | r2scan+rvv10 | 600 | V2Pb3O8 | 14.786 | 37 | −271.92778 | −0.035 | 0.0072 |
| VASP | r2scan+rvv10 (spin) | 500 | Sr3V2O8 | 14.148 | 7 | −177.67875 |  | 0.4147 |
| VASP | r2scan+rvv10 | 600 | Sr3V2O8 | 13.859 | 5 | −177.75189 | −0.028 | 0.0281 |
| VASP | r2scan+rvv10 | 600 | Sr3V2O8 | 13.859 | 20 | −177.75164 | −0.051 | 0.0297 |
| VASP | r2scan+rvv10 (spin) | 500 | O22V12Ba2 | 10.748 | 8 | −473.56283 |  | 0.3233 |
| VASP | r2scan+rvv10 (spin) | 600 | O22V12Ba2 | 10.634 | 8 | −473.81120 | −0.112 | 0.0320 |
| VASP | r2scan+rvv10 | 500 | O22V12Ba2 | 10.634 | 10 | −466.65548 |  | 1.3145 |
| VASP | r2scan+rvv10 (spin) | 500 | O22V12Ba2 | 10.634 | 10 | −473.61822 |  | 0.0394 |
| VASP | r2scan+rvv10 (spin) | 500 | O22V12Ba2 | 10.634 | 10 | −472.14618 |  | 0.5922 |
| VASP | r2scan+rvv10 (spin) | 500 | O22V12Ba2 | 10.634 | 10 | −473.13135 |  | 0.3203 |
| VASP | r2scan+rvv10 (spin) | 500 | O22V12Ba2 | 10.634 | 10 | −471.90135 |  | 0.4005 |
| VASP | r2scan+rvv10 (spin) | 500 | O22V12Ba2 | 10.634 | 10 | −473.27212 |  | 0.6975 |
| VASP | r2scan+rvv10 (spin) | 500 | O22V12Ba2 | 10.634 | 18 | −473.22881 |  | 0.5338 |
| VASP | r2scan+rvv10 (spin) | 600 | O22V12Ba2 | 10.634 | 16 | −473.80839 | −0.024 | 0.0440 |
| VASP | r2scan+rvv10 (spin) | 500 | V4Pb6O16 | 15.502 | 8 | −543.63803 |  | 0.3884 |
| VASP | r2scan+rvv10 | 600 | V4Pb6O16 | 15.112 | 6 | −543.79064 | −0.013 | 0.0217 |
| VASP | r2scan+rvv10 | 600 | V4Pb6O16 | 15.112 | 22 | −543.79051 | −0.052 | 0.0232 |
| VASP | r2scan+rvv10 (spin) | 500 | Sr1V1O3 | 11.276 | 10 | −68.23740 |  | 0.0000 |
| VASP | r2scan+rvv10 (spin) | 600 | Sr1V1O3 | 11.243 | 14 | −68.24264 | −0.037 | 0.0000 |
| VASP | r2scan+rvv10 | 500 | Sr1V1O3 | 11.243 | 19 | −68.16567 |  | 0.0000 |
| VASP | r2scan+rvv10 (spin) | 500 | Sr1V1O3 | 11.243 | 19 | −68.22754 |  | 0.0000 |
| VASP | r2scan+rvv10 (spin) | 500 | Sr2V2O6 | 11.243 | 11 | −136.33177 |  | 0.0000 |
| VASP | r2scan+rvv10 (spin) | 500 | Sr2V2O6 | 11.243 | 24 | −136.42579 |  | 0.0000 |
| VASP | r2scan+rvv10 (spin) | 600 | Sr1V1O3 | 11.243 | 44 | −68.24290 | −0.013 | 0.0000 |
| VASP | r2scan+rvv10 (spin) | 500 | Ba6V8Pb2O28 | 16.787 | 5 | −689.26571 |  | 0.5474 |
| VASP | r2scan+rvv10 | 600 | Ba6V8Pb2O28 | 15.730 | 5 | −689.97032 | −0.018 | 0.0164 |
| VASP | r2scan+rvv10 | 600 | Ba6V8Pb2O28 | 15.730 | 18 | −689.96940 | −0.032 | 0.0159 |
| VASP | r2scan+rvv10 | 600 | C1O2 | 650.000 | 1 | −25.19194 | −0.000 | 0.0065 |
| VASP | r2scan+rvv10 | 600 | C1O2 | 650.000 | 1 | −25.19194 | −0.000 | 0.0066 |
| VASP | r2scan+rvv10 (spin) | 500 | C4O8 | 17.268 | 4 | −101.83379 |  | 0.3835 |
| VASP | r2scan+rvv10 | 600 | C4O8 | 13.412 | 4 | −102.13508 | −0.073 | 0.0234 |
| VASP | r2scan+rvv10 | 600 | C4O8 | 13.446 | 4 | −102.13466 | −0.009 | 0.0006 |
| VASP | r2scan+rvv10 | 600 | C4O8 | 13.446 | 15 | −102.13500 | −0.185 | 0.0004 |
| VASP | r2scan+rvv10 (spin) | 500 | C4O8 | 14.733 | 6 | −102.00402 |  | 0.3249 |
| VASP | r2scan+rvv10 | 600 | C4O8 | 13.441 | 4 | −102.13432 | −0.039 | 0.0099 |
| VASP | r2scan+rvv10 | 600 | C4O8 | 13.441 | 15 | −102.13514 | −0.208 | 0.0097 |
| VASP | r2scan+rvv10 (spin) | 500 | C2O4 | 14.759 | 18 | −50.96311 |  | 0.3321 |
| VASP | r2scan+rvv10 | 600 | C2O4 | 13.429 | 15 | −51.01568 | −0.078 | 0.0307 |
| VASP | r2scan+rvv10 | 600 | C2O4 | 13.429 | 60 | −51.01582 | −0.233 | 0.0301 |
| VASP | r2scan+rvv10 (spin) | 500 | Sr4C4O12 | 12.900 | 10 | −236.97039 |  | 0.2003 |
| VASP | r2scan+rvv10 | 600 | Sr4C4O12 | 12.672 | 8 | −237.03718 | 0.018 | 0.0065 |
| VASP | r2scan+rvv10 | 600 | Sr4C4O12 | 12.672 | 24 | −237.03838 | −0.060 | 0.0082 |
| VASP | r2scan+rvv10 (spin) | 500 | Sr8V8O28 | 14.897 | 6 | −579.30892 |  | 0.5334 |
| VASP | r2scan+rvv10 | 600 | Sr8V8O28 | 14.236 | 5 | −579.74886 | −0.016 | 0.0203 |
| VASP | r2scan+rvv10 | 600 | Sr8V8O28 | 14.236 | 19 | −579.75061 | 0.013 | 0.0195 |
| VASP | r2scan+rvv10 (spin) | 500 | Ba8V8O28 | 16.836 | 5 | −642.25618 |  | 0.5718 |
| VASP | r2scan+rvv10 | 600 | Ba8V8O28 | 15.979 | 5 | −642.77324 | 0.018 | 0.0155 |
| VASP | r2scan+rvv10 | 600 | Ba8V8O28 | 15.979 | 18 | −642.77286 | 0.002 | 0.0138 |
| VASP | r2scan+rvv10 (spin) | 500 | V8Pb8O28 | 15.303 | 6 | −830.08111 |  | 0.4393 |
| VASP | r2scan+rvv10 | 600 | V8Pb8O28 | 14.613 | 4 | −830.54985 | −0.020 | 0.0261 |
| VASP | r2scan+rvv10 | 600 | V8Pb8O28 | 14.613 | 14 | −830.54982 | −0.012 | 0.0266 |
